# Searches of neighbouring compositions: Na5SbO

DFT here is VASP in r²SCAN+rVV10. “The potential” is a learned interatomic potential.

Na13Sb3O2, as DFT relaxed it:
Amm2; a 6.409, b 21.496, c 5.861, α 90.0, β 90.0, γ 90.0
Na 8f 0.741 0.124 0.294
Na 4e 0.500 0.132 0.884
Na 2a 0.000 0.000 0.100
Na 8f 0.721 0.253 0.994
Na 4c 0.255 0.000 0.665
Sb 4d 0.000 0.365 0.263
Sb 2b 0.500 0.000 0.183
O 4e 0.500 0.301 0.724
Na has 4 Sb/O at 2.28–3.53 Å.

The relaxation of Na13Sb3O2 on the coarser k-mesh, printed by the script:
step   energy/eV  volume/Å³  force/(eV/Å)  pressure/GPa  cycles
   1  -145.03108    407.768        0.0343        -0.173      11
   2  -145.03084    399.665        0.0359         0.358      13
   3  -145.03597    403.726         0.015          0.08      14

VASP's OSZICAR for Na13Sb3O2, on the final 4×4×2 k-mesh:
       N       E                     dE             d eps       ncg     rms          rms(c)
DAV:   1    -0.145111905902E+03   -0.14511E+03   -0.36207E+00  4608   0.143E+01    0.127E+00
DAV:   2    -0.145067797024E+03    0.44109E-01   -0.26924E-01  5432   0.705E+00    0.639E-01
DAV:   3    -0.145060073704E+03    0.77233E-02   -0.64545E-02  5200   0.193E+00    0.376E-01
DAV:   4    -0.145059527486E+03    0.54622E-03   -0.15153E-02  5192   0.151E+00    0.219E-01
DAV:   5    -0.145057303667E+03    0.22238E-02   -0.47640E-03  5304   0.528E-01    0.100E-01
DAV:   6    -0.145056929332E+03    0.37434E-03   -0.30115E-03  5848   0.353E-01    0.726E-02
DAV:   7    -0.145056595645E+03    0.33369E-03   -0.50017E-04  4240   0.154E-01    0.108E-02
DAV:   8    -0.145056622687E+03   -0.27042E-04   -0.91540E-05  3400   0.777E-02    0.102E-02
DAV:   9    -0.145056594583E+03    0.28104E-04   -0.77388E-06  2480   0.431E-02    0.439E-03
DAV:  10    -0.145056590263E+03    0.43200E-05   -0.23663E-06  2040   0.305E-02
   1 F= -.14505659E+03 E0= -.14505659E+03  d E =-.654232E-11

Na12Sb2O3, as DFT relaxed it:
P-1; a 6.140, b 8.230, c 8.555, α 62.3, β 69.3, γ 71.6
Na 2i 0.611 0.393 0.765
Na 2i 0.880 0.511 0.341
Na 2i 0.765 0.982 0.025
Na 2i 0.164 0.663 0.964
Na 2i 0.019 0.087 0.628
Na 2i 0.518 0.789 0.463
Sb 2i 0.304 0.216 0.212
O 2i 0.975 0.225 0.808
O 1h 0.500 0.500 0.500
Na has 3 or 4 Sb/O at 2.20–3.53 Å.

The relaxation of Na12Sb2O3 on the coarser k-mesh, printed by the script:
step   energy/eV  volume/Å³  force/(eV/Å)  pressure/GPa  cycles
   1  -124.08704     356.43        0.0342        -0.188      10
   2  -124.08928    349.345        0.0299         0.297      13
   3  -124.09168    352.049        0.0091         0.065      14

VASP's OSZICAR for Na12Sb2O3, on the final 4×3×3 k-mesh:
       N       E                     dE             d eps       ncg     rms          rms(c)
DAV:   1    -0.124182002236E+03   -0.12418E+03   -0.31623E+00  5168   0.136E+01    0.150E+00
DAV:   2    -0.124109766579E+03    0.72236E-01   -0.27521E-01  5960   0.625E+00    0.611E-01
DAV:   3    -0.124104179778E+03    0.55868E-02   -0.44712E-02  5200   0.139E+00    0.379E-01
DAV:   4    -0.124102382398E+03    0.17974E-02   -0.15513E-02  5760   0.143E+00    0.226E-01
DAV:   5    -0.124100641634E+03    0.17408E-02   -0.44442E-03  5208   0.558E-01    0.629E-02
DAV:   6    -0.124100275193E+03    0.36644E-03   -0.19941E-03  6376   0.318E-01    0.499E-02
DAV:   7    -0.124100162761E+03    0.11243E-03   -0.19007E-04  4232   0.828E-02    0.932E-03
DAV:   8    -0.124100052173E+03    0.11059E-03   -0.29153E-05  3440   0.683E-02    0.484E-03
DAV:   9    -0.124100051662E+03    0.51121E-06   -0.17414E-06  2112   0.258E-02
   1 F= -.12410005E+03 E0= -.12410005E+03  d E =-.413007E-19

Na3Sb, as DFT relaxed it:
P63/mmc; a 5.300, b 5.300, c 9.411, α 90.0, β 90.0, γ 120.0
Na 4f 0.333 0.667 0.917
Na 2b 0.000 0.000 0.250
Sb 2c 0.667 0.333 0.750
Na has 3 or 4 Sb at 3.06–3.44 Å.

The relaxation of Na3Sb on the coarser k-mesh, printed by the script:
step  energy/eV  volume/Å³  force/(eV/Å)  pressure/GPa  cycles
   1  -74.84408    232.298        0.0212        -0.255      13
   2  -74.84691    227.683         0.018         0.173      12
   3  -74.84772     228.96         0.002         0.062      13

VASP's OSZICAR for Na3Sb, on the final 5×5×3 k-mesh:
       N       E                     dE             d eps       ncg     rms          rms(c)
DAV:   1    -0.748876340469E+02   -0.74888E+02   -0.18451E+00  1664   0.135E+01    0.788E-01
DAV:   2    -0.748764962369E+02    0.11138E-01   -0.12118E-01  1832   0.487E+00    0.392E-01
DAV:   3    -0.748730386536E+02    0.34576E-02   -0.28401E-02  1712   0.170E+00    0.119E-01
DAV:   4    -0.748727875575E+02    0.25110E-03   -0.15930E-03  1776   0.870E-01    0.757E-02
DAV:   5    -0.748721633947E+02    0.62416E-03   -0.80297E-04  1824   0.455E-01    0.225E-02
DAV:   6    -0.748721636948E+02   -0.30005E-06   -0.74564E-05  1808   0.169E-01    0.902E-03
DAV:   7    -0.748721258168E+02    0.37878E-04   -0.27801E-06   976   0.273E-02    0.325E-03
DAV:   8    -0.748721525460E+02   -0.26729E-04   -0.57455E-07   640   0.303E-02    0.118E-03
DAV:   9    -0.748721455124E+02    0.70336E-05   -0.30437E-07   640   0.126E-02    0.364E-04
DAV:  10    -0.748721473237E+02   -0.18113E-05   -0.17224E-07   640   0.163E-02
   1 F= -.74872147E+02 E0= -.74872147E+02  d E =-.472904E-20

Na27Sb10, as DFT relaxed it:
C2/m; a 8.948, b 26.328, c 8.945, α 90.0, β 107.9, γ 90.0
Na 8j 0.888 0.702 0.651
Na 4h 0.500 0.692 0.500
Na 8j 0.380 0.589 0.618
Na 8j 0.358 0.707 0.112
Na 4h 0.000 0.603 0.500
Na 4i 0.353 0.000 0.615
Na 8j 0.884 0.607 0.117
Na 4g 0.500 0.605 0.000
Na 4i 0.887 0.000 0.144
Na 2b 0.500 0.000 0.000
Sb 8j 0.762 0.806 0.733
Sb 8j 0.746 0.602 0.750
Sb 4i 0.731 0.000 0.765
Na has 4 or 6 Sb at 3.13–3.98 Å.

The relaxation of Na27Sb10 on the coarser k-mesh, printed by the script:
step   energy/eV  volume/Å³  force/(eV/Å)  pressure/GPa  cycles
   1  -361.19512   1024.377        0.0599        -0.448      19
   2  -361.22939   1004.025        0.0626         0.012      13
   3  -361.24041   1002.752        0.0134         0.053      15

VASP's OSZICAR for Na27Sb10, on the final 4×4×3 k-mesh:
       N       E                     dE             d eps       ncg     rms          rms(c)
DAV:   1     0.883291555155E+04    0.88329E+04   -0.85664E+04 35320   0.139E+04
DAV:   2     0.288451757198E+04   -0.59484E+04   -0.54183E+04 32075   0.314E+03
DAV:   3     0.480507551959E+03   -0.24040E+04   -0.23075E+04 31155   0.768E+02
DAV:   4    -0.169820408945E+03   -0.65033E+03   -0.62104E+03 39860   0.557E+02
DAV:   5    -0.344987177805E+03   -0.17517E+03   -0.17001E+03 42450   0.378E+02
DAV:   6    -0.387686511501E+03   -0.42699E+02   -0.42022E+02 42630   0.203E+02    0.907E+00
DAV:   7    -0.361134793189E+03    0.26552E+02   -0.72202E+01 34910   0.109E+02    0.587E+00
DAV:   8    -0.361546897023E+03   -0.41210E+00   -0.15335E+01 41000   0.299E+01    0.358E+00
DAV:   9    -0.361278319210E+03    0.26858E+00   -0.21588E+00 40470   0.669E+00    0.217E+00
DAV:  10    -0.361266453315E+03    0.11866E-01   -0.38725E-01 37610   0.468E+00    0.115E+00
DAV:  11    -0.361300049365E+03   -0.33596E-01   -0.83423E-02 37410   0.355E+00    0.580E-01
DAV:  12    -0.361316731026E+03   -0.16682E-01   -0.36231E-02 40820   0.160E+00    0.188E-01
DAV:  13    -0.361317290730E+03   -0.55970E-03   -0.53703E-03 30530   0.122E+00    0.590E-02
DAV:  14    -0.361317084803E+03    0.20593E-03   -0.12511E-03 31830   0.436E-01    0.395E-02
DAV:  15    -0.361317547945E+03   -0.46314E-03   -0.13990E-04 25690   0.930E-02    0.204E-02
DAV:  16    -0.361317800796E+03   -0.25285E-03   -0.27724E-05 18330   0.620E-02    0.102E-02
DAV:  17    -0.361317982574E+03   -0.18178E-03   -0.30330E-05 16720   0.717E-02    0.702E-03
DAV:  18    -0.361318049003E+03   -0.66428E-04   -0.20522E-05 15210   0.490E-02    0.664E-03
DAV:  19    -0.361318048069E+03    0.93323E-06   -0.21234E-05 15910   0.642E-02
   1 F= -.36131805E+03 E0= -.36125576E+03  d E =-.124580E+00  mag=     0.0875

Na, as DFT relaxed it:
Im-3m; a 4.205, b 4.205, c 4.205, α 90.0, β 90.0, γ 90.0
Na 2a 0.000 0.000 0.000
Na has 14 neighbours at 3.64–4.20 Å.

The relaxation of Na on the coarser k-mesh, printed by the script:
step  energy/eV  volume/Å³  force/(eV/Å)  pressure/GPa  cycles
   1   -3.27931     37.258             0             0       9
   2   -3.27873     38.008             0        -0.197       9
   3   -3.27932     37.168             0         0.025       9

VASP's OSZICAR for Na, on the final 11×11×11 k-mesh:
       N       E                     dE             d eps       ncg     rms          rms(c)
DAV:   1    -0.328588613678E+01   -0.32859E+01   -0.24271E-01  4368   0.161E+00    0.312E-01
DAV:   2    -0.328300838521E+01    0.28778E-02   -0.80224E-03  4288   0.488E-01    0.134E-01
DAV:   3    -0.328247745771E+01    0.53093E-03   -0.20622E-03  4640   0.264E-01    0.180E-02
DAV:   4    -0.328225584812E+01    0.22161E-03   -0.58139E-05  4448   0.271E-02    0.248E-03
DAV:   5    -0.328220893366E+01    0.46914E-04   -0.11416E-06  4640   0.356E-03    0.113E-03
DAV:   6    -0.328220675527E+01    0.21784E-05   -0.56223E-08  4192   0.129E-03    0.141E-04
DAV:   7    -0.328220794574E+01   -0.11905E-05   -0.34957E-09  2816   0.321E-04    0.566E-05
DAV:   8    -0.328220942080E+01   -0.14751E-05   -0.33368E-10  2048   0.888E-05    0.324E-06
DAV:   9    -0.328220940524E+01    0.15566E-07   -0.34908E-11  1936   0.296E-05
   1 F= -.32822094E+01 E0= -.32813664E+01  d E =-.168593E-02

The lowest states of the two searches for Na4SbO, in the potential:
group  atoms  Å³/atom  meV/atom
P-1       24    21.51       0.0
P-1       24    21.51       0.0
P2/c      24    21.38       4.6
P-1       24    21.50       5.6
Cc        24    20.43       7.9
Cc        24    20.43       7.9
P1        24    20.70      10.6
P-1       24    21.14      12.2
P1        24    20.71      12.4
P1        24    20.71      12.4
P1        24    20.63      13.0
P-1       24    21.45      13.0

The lowest of them:
P-1; a 7.537, b 8.314, c 8.736, α 74.5, β 78.2, γ 88.1
Na 2i 0.209 0.928 0.536
Na 2i 0.730 0.447 0.461
Na 2i 0.412 0.614 0.090
Na 2i 0.510 0.249 0.303
Na 2i 0.876 0.139 0.104
Na 2i 0.803 0.567 0.093
Na 2i 0.915 0.643 0.701
Na 2i 0.681 0.918 0.900
Sb 2i 0.992 0.215 0.714
Sb 2i 0.604 0.822 0.302
O 2i 0.338 0.343 0.121
O 2i 0.807 0.312 0.261
Na has 3 to 5 Sb/O at 2.22–3.49 Å; Sb–Sb contacts of 3.03 Å.

The lowest states of the two searches for Na6SbO, in the potential:
group  atoms  Å³/atom  meV/atom
P-1       16    24.21       0.0
P1        24    25.90       1.4
P-1       48    24.36       1.6
P-1       32    23.19       2.3
P1        24    25.63       2.5
Amm2      32    24.09       2.8
P1        48    25.42       2.8
P-1       16    24.03       2.9
P-1       16    24.03       2.9
P-1       32    23.22       3.1
P-1       16    23.21       3.1
Cm        16    24.32       3.2

The lowest of them:
P-1; a 6.196, b 6.201, c 10.487, α 74.2, β 87.7, γ 87.9
Na 2i 0.778 0.018 0.485
Na 2i 0.790 0.494 0.494
Na 2i 0.109 0.451 0.802
Na 2i 0.372 0.795 0.998
Na 2i 0.975 0.940 0.764
Na 2i 0.362 0.360 0.276
Sb 2i 0.487 0.147 0.725
O 2i 0.030 0.291 0.384
Na has 2 to 4 Sb/O at 2.30–3.43 Å.

The lowest states of the two searches for Na3SbO, in the potential:
group  atoms  Å³/atom  meV/atom
P1        15    21.60       0.0
P1        15    21.42       1.1
Cm        15    21.73       2.7
P1        15    21.93      12.3
P1        30    22.31      15.2
P1        30    21.94      16.0
P1        20    22.10      29.4
P1        20    22.27      32.9
P1        20    22.58      33.5
P1        20    22.16      34.9
P1        60    22.16      36.5
P1        20    22.15      36.6

The lowest of them:
P1; a 5.775, b 6.535, c 9.561, α 70.6, β 73.0, γ 89.3
Na 0.397 0.959 0.501
Na 0.878 0.760 0.406
Na 0.800 0.833 0.764
Na 0.855 0.225 0.109
Na 0.228 0.576 0.137
Na 0.389 0.464 0.493
Na 0.797 0.329 0.765
Na 0.318 0.068 0.167
Na 0.299 0.029 0.875
Sb 0.278 0.552 0.813
Sb 0.729 0.757 0.122
Sb 0.935 0.230 0.443
O 0.526 0.813 0.306
O 0.653 0.011 0.971
O 0.028 0.883 0.127
Na has 4 to 6 Sb/O at 2.27–3.58 Å; Sb–O contacts of 1.94–1.95 Å.

The lowest states of the two searches for Na6Sb2O, in the potential:
group  atoms  Å³/atom  meV/atom
C2/m       9    23.50       0.0
C2/m       9    23.50       0.0
P-1       27    23.50       1.1
C2/m      27    23.47       4.9
P1        18    22.73       6.6
Pnnm      18    23.45       7.0
Pnnm      18    23.46       7.0
P1        18    22.59       7.3
Pc        36    23.96       7.4
P21/c     18    24.94       7.7
P21/c     18    24.94       7.7
P1        27    24.83       8.4

The lowest of them:
C2/m; a 11.931, b 6.583, c 5.812, α 90.0, β 112.1, γ 90.0
Na 8j 0.617 0.750 0.225
Na 4i 0.626 0.500 0.798
Sb 4i 0.623 0.000 0.697
O 2a 0.000 0.000 0.000
Na has 4 or 5 Sb/O at 2.22–3.51 Å; Sb–Sb contacts of 2.98 Å.

The lowest states of the two searches for Na4Sb2O, in the potential:
group  atoms  Å³/atom  meV/atom
P1        14    24.17       0.0
Pc        28    24.12       2.7
P1        28    24.29       4.0
P1        14    24.15       6.3
P1        14    24.15       6.3
P1        14    24.25       7.3
P1        28    24.24       8.3
P1        28    24.36       8.8
P1        28    24.42       9.0
P1        14    24.50       9.5
P1        28    24.24       9.9
P1        14    24.29       9.9

The lowest of them:
P1; a 6.288, b 6.401, c 9.642, α 105.3, β 100.0, γ 109.3
Na 0.636 0.943 0.473
Na 0.177 0.957 0.552
Na 0.150 0.348 0.395
Na 0.682 0.451 0.525
Na 0.696 0.000 0.084
Na 0.039 0.896 0.865
Na 0.248 0.422 0.075
Na 0.621 0.372 0.865
Sb 0.203 0.894 0.201
Sb 0.067 0.367 0.739
Sb 0.471 0.762 0.735
Sb 0.795 0.583 0.240
O 0.086 0.099 0.127
O 0.372 0.109 0.406
Na has 4 to 6 Sb/O at 2.21–3.53 Å; Sb–O contacts of 1.94–1.95 Å; Sb–Sb contacts of 2.84–2.95 Å.

The lowest states of the two searches for Na9Sb2O2, in the potential:
group  atoms  Å³/atom  meV/atom
P-1       26    21.41       0.0
P-1       26    22.18       2.0
P-1       26    21.85       6.6
P-1       26    21.84       6.6
P-1       26    21.61       9.2
P-1       26    21.61       9.2
P-1       52    21.82      12.3
P1        52    21.60      12.6
P-1       26    22.46      13.8
P-1       52    21.54      14.4
P1        26    21.77      15.3
P1        26    22.52      15.7

The lowest of them:
P1; a 6.272, b 8.548, c 11.750, α 97.0, β 103.8, γ 110.9
Na 0.935 0.205 0.787
Na 0.716 0.375 0.323
Na 0.787 0.666 0.148
Na 0.721 0.117 0.521
Na 0.340 0.917 0.962
Na 0.540 0.291 0.053
Na 0.112 0.288 0.056
Na 0.388 0.206 0.783
Na 0.866 0.913 0.962
Na 0.210 0.112 0.516
Na 0.931 0.463 0.589
Na 0.319 0.039 0.294
Na 0.987 0.860 0.739
Na 0.312 0.663 0.146
Na 0.441 0.467 0.594
Na 0.664 0.720 0.370
Na 0.333 0.540 0.815
Na 0.263 0.374 0.326
Sb 0.883 0.543 0.908
Sb 0.468 0.860 0.681
Sb 0.768 0.036 0.201
Sb 0.183 0.720 0.428
O 0.127 0.289 0.648
O 0.525 0.290 0.461
O 0.481 0.477 0.197
O 0.171 0.102 0.912
Na has 3 or 4 Sb/O at 2.26–3.64 Å; Sb–Sb contacts of 2.92 Å.

The lowest states of the two searches for Na13Sb3O2, in the potential:
group  atoms  Å³/atom  meV/atom
Amm2      18    22.65       0.0
Amm2      18    22.66       0.0
Pm        18    22.75       4.3
Pm        18    22.75       4.3
Imm2      18    22.53       5.6
Imm2      18    22.53       5.6
C2/m      36    22.89       5.8
C2        36    22.89       5.8
Cmm2      18    22.65       6.5
Cmm2      18    22.64       6.5
P-1       36    24.01       6.5
P-1       36    22.83       6.9

The lowest of them:
Amm2; a 6.424, b 21.579, c 5.884, α 90.0, β 90.0, γ 90.0
Na 8f 0.741 0.124 0.296
Na 4e 0.500 0.131 0.885
Na 2a 0.000 0.000 0.099
Na 8f 0.720 0.253 0.993
Na 4c 0.255 0.000 0.662
Sb 4d 0.000 0.366 0.261
Sb 2b 0.500 0.000 0.183
O 4e 0.500 0.301 0.724
Na has 4 Sb/O at 2.28–3.56 Å.

The lowest states of the two searches for Na12Sb2O3, in the potential:
group  atoms  Å³/atom  meV/atom
P-1       17    20.97       0.0
P-1       17    20.96       0.0
P-1       51    20.68       2.3
C2/c      34    20.59       3.0
C2/c      34    20.70       3.1
P2        34    20.30       4.5
P-1       34    20.56       5.2
P1        34    20.92      11.0
P1        34    20.45      15.2
P1        34    20.46      15.3
P1        34    20.55      16.5
P1        34    20.58      17.2

The lowest of them:
P-1; a 6.166, b 8.247, c 8.593, α 62.4, β 69.4, γ 71.7
Na 2i 0.613 0.392 0.763
Na 2i 0.877 0.514 0.339
Na 2i 0.766 0.982 0.027
Na 2i 0.165 0.663 0.965
Na 2i 0.018 0.088 0.629
Na 2i 0.512 0.789 0.468
Sb 2i 0.302 0.215 0.214
O 2i 0.972 0.225 0.810
O 1h 0.500 0.500 0.500
Na has 3 or 4 Sb/O at 2.20–3.54 Å.

The lowest states of the two searches for Na3Sb, in the potential:
group    atoms  Å³/atom  meV/atom
P-3c1       24    28.50       0.0
P-3c1       24    28.50       0.0
P63/mmc      8    28.50       0.4
P63/mmc      8    28.48       0.4
P1          36    28.18      18.1
P1          36    28.18      18.1
P21/m       24    28.22      21.9
P21/m       24    28.25      21.9
Pmmn         8    25.90      23.1
Pmmn         8    25.92      23.1
P1          32    28.50      24.4
P1          32    28.49      24.4

The lowest of them:
P-3c1; a 9.162, b 9.162, c 9.410, α 90.0, β 90.0, γ 120.0
Na 12g 0.322 0.974 0.417
Na 2a 0.000 0.000 0.250
Na 4d 0.667 0.333 0.284
Sb 6f 0.665 0.000 0.250
Na has 3 or 4 Sb at 3.06–3.61 Å.
